# A molecule's splitting by DFT for S1: LuGa2W3

Its self-consistent runs, the preliminary ones and those for corrections included. Energies and band edges depend on the cutoff and k-points, and different programs and functionals share no zero. A gap that is reported also takes in k-points off these meshes
| Program | Functional | Cutoff (eV) | Cell | Å³/atom | k-points | Energy (eV) | Band edges on its mesh (eV) | Pressure (GPa) | Largest force (eV/Å) |
| --- | --- | --- | --- | --- | --- | --- | --- | --- | --- |
| Our DFT code | r2scan | 500 | Lu4W12Ga8 | 17.092 | 10 | −214070.13320 |  | 1.721 | 0.1202 |
| Our DFT code | r2scan | 500 | Lu4W12Ga8 | 17.250 | 33 | −214070.21908 |  | −0.003 | 0.0020 |
| Our DFT code | r2scan | 500 | Lu4W12Ga8 | 17.250 | 72 | −214070.20677 |  | −0.009 | 0.0492 |
| Our DFT code | r2scan | 500 | Ga8Lu4W12 | 33.819 | 20 | −214064.66205 |  | −0.105 | 0.4519 |
| Our DFT code | r2scan | 500 | N2 | 975.000 | 1 | −769.62410 | −10.6329 −1.5162 | 0.000 | 0.0026 |
| Our DFT code | r2scan | 500 | Ga16Lu8W24N2 | 32.466 | 10 | −428898.57042 |  | −0.412 | 0.4578 |
| Our DFT code | r2scan | 500 | Ga16Lu8W24 | 33.819 | 7 | −428129.31450 |  | −0.101 | 0.4528 |
| Our DFT code | r2scan | 500 | Ga16Lu8W24N2 | 32.466 | 10 | −428898.60474 |  | −0.352 | 0.4529 |
| Our DFT code | r2scan | 500 | Ga16Lu8W24N2 | 32.466 | 10 | −428898.60621 |  | −0.348 | 0.4525 |
| Our DFT code | r2scan | 500 | Ga16Lu8W24N2 | 32.466 | 10 | −428898.78103 |  | −0.192 | 1.5103 |
| Our DFT code | r2scan | 500 | Ga16Lu8W24N2 | 32.466 | 10 | −428898.94912 |  | −0.139 | 0.9857 |
| Our DFT code | r2scan | 500 | Ga16Lu8W24N2 | 32.466 | 10 | −428898.97505 |  | −0.116 | 0.4539 |
| Our DFT code | r2scan | 500 | Ga16Lu8W24N2 | 32.466 | 10 | −428899.07779 |  | −0.345 | 0.4550 |
| Our DFT code | r2scan | 500 | Ga16Lu8W24N2 | 32.466 | 10 | −428899.35369 |  | −0.349 | 0.4566 |
| Our DFT code | r2scan | 500 | Ga16Lu8W24N2 | 32.466 | 10 | −428899.38274 |  | −0.187 | 0.4580 |
| Our DFT code | r2scan | 500 | Ga16Lu8W24N2 | 32.466 | 10 | −428899.35529 |  | −0.198 | 0.4588 |
| Our DFT code | r2scan | 500 | Ga16Lu8W24N2 | 32.466 | 10 | −428899.34749 |  | −0.267 | 0.4566 |
| Our DFT code | r2scan | 500 | Ga16Lu8W24N2 | 32.466 | 10 | −428899.53019 |  | −0.279 | 0.5410 |
| Our DFT code | r2scan | 500 | Ga16Lu8W24N2 | 32.466 | 10 | −428899.43509 |  | −0.238 | 0.4504 |
| Our DFT code | r2scan | 500 | Ga16Lu8W24N2 | 32.466 | 10 | −428899.14662 |  | −0.172 | 0.6818 |
| Our DFT code | r2scan | 500 | Ga16Lu8W24N2 | 32.466 | 10 | −428898.57486 |  | −0.225 | 0.4553 |
| Our DFT code | r2scan | 500 | Ga16Lu8W24N2 | 32.466 | 10 | −428899.14385 |  | −0.513 | 0.7036 |
| Our DFT code | r2scan | 500 | Ga16Lu8W24N2 | 32.466 | 10 | −428899.22693 |  | −0.443 | 0.5438 |
| Our DFT code | r2scan | 500 | Ga16Lu8W24N2 | 32.466 | 10 | −428898.96937 |  | −0.486 | 0.4570 |
| Our DFT code | r2scan | 500 | Ga16Lu8W24N2 | 32.466 | 10 | −428898.56501 |  | −0.265 | 0.4474 |
| Our DFT code | r2scan | 500 | Ga16Lu8W24N2 | 32.466 | 10 | −428898.57750 |  | −0.444 | 2.3764 |
| Our DFT code | r2scan | 500 | Ga16Lu8W24N2 | 32.466 | 10 | −428898.61763 |  | −0.481 | 2.1547 |
| Our DFT code | r2scan | 500 | Ga16Lu8W24N2 | 32.466 | 10 | −428898.69147 |  | −0.323 | 0.8062 |
| Our DFT code | r2scan | 500 | Ga16Lu8W24N2 | 32.466 | 10 | −428898.76027 |  | −0.392 | 0.9965 |
| Our DFT code | r2scan | 500 | Ga16Lu8W24N2 | 32.466 | 10 | −428898.79725 |  | −0.426 | 1.0146 |
| Our DFT code | r2scan | 500 | Ga16Lu8W24N2 | 32.466 | 10 | −428898.82825 |  | −0.379 | 0.4566 |
| Our DFT code | r2scan | 500 | Ga16Lu8W24N2 | 32.466 | 10 | −428898.83945 |  | −0.351 | 0.4605 |
| Our DFT code | r2scan | 500 | Ga16Lu8W24N2 | 32.466 | 10 | −428898.84301 |  | −0.324 | 0.4607 |
| Our DFT code | r2scan | 500 | Ga16Lu8W24N2 | 32.466 | 10 | −428898.84327 |  | −0.319 | 0.4610 |
| Our DFT code | r2scan | 500 | Ga16Lu8W24N2 | 32.466 | 10 | −428898.85034 |  | −0.376 | 0.4612 |
| Our DFT code | r2scan | 500 | Ga16Lu8W24N2 | 32.466 | 7 | −428899.53185 |  | −0.263 | 0.4500 |
| Our DFT code | r2scan | 500 | Ga16Lu8W24N2 | 32.466 | 10 | −428899.35526 |  | −0.189 | 0.4524 |
| Our DFT code | r2scan | 500 | Ga16Lu8W24N2 | 32.466 | 10 | −428899.21524 |  | −0.445 | 0.5228 |
| Our DFT code | r2scan | 500 | Ga16Lu8W24N2 | 32.466 | 10 | −428899.25638 |  | −0.510 | 0.6118 |
| Our DFT code | r2scan | 500 | Ga16Lu8W24N2 | 32.466 | 10 | −428899.00141 |  | −0.337 | 0.8059 |
| Our DFT code | r2scan | 500 | Ga16Lu8W24N2 | 32.466 | 7 | −428899.56447 |  | −0.300 | 0.4501 |
| Our DFT code | r2scan | 500 | Ga16Lu8W24N2 | 32.466 | 7 | −428899.88772 |  | 0.048 | 0.4401 |
| Our DFT code | r2scan | 500 | Ga16Lu8W24N2 | 32.466 | 20 | −428898.61922 |  | −0.344 | 0.4493 |
| Our DFT code | r2scan | 500 | Ga16Lu8W24 | 33.819 | 13 | −428129.32253 |  | −0.104 | 0.4505 |
| Our DFT code | r2scan | 500 | Ga16Lu8W24N2 | 32.466 | 13 | −428899.56537 |  | −0.301 | 0.4480 |
| Our DFT code | r2scan | 500 | Ga16Lu8W24N2 | 32.466 | 13 | −428899.91152 |  | 0.047 | 0.4388 |
